# A pull to the peak of the stress for F1-1: K6CaPbSe4O12F2

Its self-consistent runs, the preliminary ones and those for corrections included. Energies and band edges depend on the cutoff and k-points, and different programs and functionals share no zero. A gap that is reported also takes in k-points off these meshes
| Program | Functional | Cutoff (eV) | Cell | Å³/atom | k-points | Energy (eV) | Band edges on its mesh (eV) | Pressure (GPa) | Largest force (eV/Å) |
| --- | --- | --- | --- | --- | --- | --- | --- | --- | --- |
| Our DFT code | r2scan+rvv10 | 500 | K12Ca2Pb2Se8O24F4 | 16.947 | 7 | −106690.08281 | 4.7108 9.1807 | −0.000 | 0.0002 |
| Our DFT code | r2scan+rvv10 | 500 | K12Ca2Pb2Se8O24F4 | 16.947 | 26 | −106690.08264 | 4.7291 9.1747 | 0.000 | 0.0004 |
| Our DFT code | r2scan+rvv10 | 500 | K12Ca2Pb2Se8O24F4 | 17.021 | 10 | −106690.06812 | 4.6702 9.1614 | −0.173 | 0.0021 |
| Our DFT code | r2scan+rvv10 | 500 | K12Ca2Pb2Se8O24F4 | 17.191 | 10 | −106690.05241 | 4.5767 9.0579 | −0.514 | 0.0012 |
| Our DFT code | r2scan+rvv10 | 500 | K12Ca2Pb2Se8O24F4 | 17.191 | 10 | −106690.05013 | 4.5557 9.0590 | −0.565 | 0.0021 |
| Our DFT code | r2scan+rvv10 | 500 | K12Ca2Pb2Se8O24F4 | 17.020 | 10 | −106690.05891 | 4.6502 9.1450 | −0.137 | 0.0021 |
| Our DFT code | r2scan+rvv10 | 500 | K12Ca2Pb2Se8O24F4 | 17.020 | 10 | −106690.05558 | 4.6782 9.1778 | −0.161 | 0.0013 |
| Our DFT code | r2scan+rvv10 | 500 | K12Ca2Pb2Se8O24F4 | 17.020 | 10 | −106690.06066 | 4.6780 9.1636 | −0.151 | 0.0010 |
| Our DFT code | r2scan+rvv10 | 500 | K12Ca2Pb2Se8O24F4 | 17.018 | 10 | −106690.06830 | 4.6744 9.1646 | −0.171 | 0.0021 |
| Our DFT code | r2scan+rvv10 | 500 | K12Ca2Pb2Se8O24F4 | 17.221 | 10 | −106689.87606 | 4.5425 9.0433 | −0.552 | 0.0011 |
| Our DFT code | r2scan+rvv10 | 500 | K12Ca2Pb2Se8O24F4 | 17.245 | 10 | −106689.87646 | 4.5246 9.0267 | −0.593 | 0.0012 |
| Our DFT code | r2scan+rvv10 | 500 | K12Ca2Pb2Se8O24F4 | 17.525 | 10 | −106689.43436 | 4.3742 8.8171 | −1.220 | 0.0011 |
| Our DFT code | r2scan+rvv10 | 500 | K12Ca2Pb2Se8O24F4 | 17.407 | 10 | −106689.47473 | 4.4568 8.9119 | −1.144 | 0.0012 |
| Our DFT code | r2scan+rvv10 | 500 | K12Ca2Pb2Se8O24F4 | 17.263 | 10 | −106689.48221 | 4.5482 8.9897 | −0.878 | 0.0006 |
| Our DFT code | r2scan+rvv10 | 500 | K12Ca2Pb2Se8O24F4 | 17.315 | 10 | −106689.48488 | 4.5162 8.9601 | −0.992 | 0.0010 |
| Our DFT code | r2scan+rvv10 | 500 | K12Ca2Pb2Se8O24F4 | 17.343 | 10 | −106688.69145 | 4.5418 8.7170 | −0.895 | 0.0010 |
| Our DFT code | r2scan+rvv10 | 500 | K12Ca2Pb2Se8O24F4 | 17.696 | 10 | −106688.77180 | 4.3116 8.5835 | −1.303 | 0.0013 |
| Our DFT code | r2scan+rvv10 | 500 | K12Ca2Pb2Se8O24F4 | 17.674 | 10 | −106688.77456 | 4.3257 8.5925 | −1.281 | 0.0024 |
| Our DFT code | r2scan+rvv10 | 500 | K12Ca2Pb2Se8O24F4 | 18.014 | 10 | −106687.93836 | 4.1573 8.2164 | −1.381 | 0.0049 |
| Our DFT code | r2scan+rvv10 | 500 | K12Ca2Pb2Se8O24F4 | 18.044 | 10 | −106687.93932 | 4.1417 8.2021 | −1.435 | 0.0089 |
| Our DFT code | r2scan+rvv10 | 500 | K12Ca2Pb2Se8O24F4 | 18.397 | 10 | −106687.09397 | 3.9839 7.8393 | −1.017 | 0.0098 |
| Our DFT code | r2scan+rvv10 | 500 | K12Ca2Pb2Se8O24F4 | 18.544 | 10 | −106687.11994 | 3.8955 7.7908 | −1.245 | 0.0084 |
| Our DFT code | r2scan+rvv10 | 500 | K12Ca2Pb2Se8O24F4 | 18.581 | 10 | −106687.12551 | 3.8729 7.7916 | −1.317 | 0.0096 |
| Our DFT code | r2scan+rvv10 | 500 | K12Ca2Pb2Se8O24F4 | 18.569 | 10 | −106687.12603 | 3.8783 7.8025 | −1.307 | 0.0112 |
| Our DFT code | r2scan+rvv10 | 500 | K12Ca2Pb2Se8O24F4 | 17.862 | 10 | −106688.36806 | 4.2305 8.3919 | −1.381 | 0.0115 |
| Our DFT code | r2scan+rvv10 | 500 | K12Ca2Pb2Se8O24F4 | 18.308 | 10 | −106687.49876 | 4.0043 7.9594 | −1.342 | 0.0110 |
| Our DFT code | r2scan+rvv10 | 500 | K12Ca2Pb2Se8O24F4 | 18.324 | 10 | −106687.50076 | 3.9947 7.9457 | −1.319 | 0.0075 |
| Our DFT code | r2scan+rvv10 | 500 | K12Ca2Pb2Se8O24F4 | 18.355 | 10 | −106687.51199 | 3.9706 7.9616 | −1.231 | 0.0075 |
| Our DFT code | r2scan+rvv10 | 500 | K12Ca2Pb2Se8O24F4 | 18.768 | 10 | −106687.38209 | 3.7850 7.7437 | −1.874 | 0.0086 |
| Our DFT code | r2scan+rvv10 | 500 | K12Ca2Pb2Se8O24F4 | 18.377 | 10 | −106687.51280 | 3.9595 7.9494 | −1.272 | 0.0045 |
| Our DFT code | r2scan+rvv10 | 500 | K12Ca2Pb2Se8O24F4 | 18.373 | 10 | −106687.51318 | 3.9616 7.9519 | −1.269 | 0.0075 |
| Our DFT code | r2scan+rvv10 | 500 | K12Ca2Pb2Se8O24F4 | 18.362 | 10 | −106687.51429 | 3.9662 7.9602 | −1.253 | 0.0049 |
| Our DFT code | r2scan+rvv10 | 500 | K12Ca2Pb2Se8O24F4 | 18.361 | 10 | −106687.52007 | 3.9650 7.9774 | −1.263 | 0.0036 |
| Our DFT code | r2scan+rvv10 | 500 | K12Ca2Pb2Se8O24F4 | 18.383 | 10 | −106687.52130 | 3.9513 7.9725 | −1.292 | 0.0072 |
| Our DFT code | r2scan+rvv10 | 500 | K12Ca2Pb2Se8O24F4 | 17.954 | 10 | −106688.15598 | 4.1863 8.2951 | −1.411 | 0.0105 |
| Our DFT code | r2scan+rvv10 | 500 | K12Ca2Pb2Se8O24F4 | 18.214 | 10 | −106687.71130 | 4.0433 8.0535 | −1.572 | 0.0106 |
| Our DFT code | r2scan+rvv10 | 500 | K12Ca2Pb2Se8O24F4 | 18.153 | 10 | −106687.71763 | 4.0805 8.0782 | −1.482 | 0.0067 |
| Our DFT code | r2scan+rvv10 | 500 | K12Ca2Pb2Se8O24F4 | 18.139 | 10 | −106687.71939 | 4.0934 8.0896 | −1.459 | 0.0018 |
